# A search for the easiest sulfiding for F2-1: Al2ZnW3O13

Its self-consistent runs, the preliminary ones and those for corrections included. Energies and band edges depend on the cutoff and k-points, and different programs and functionals share no zero
| Program | Functional | Cutoff (eV) | Cell | Å³/atom | k-points | Energy (eV) | Pressure (GPa) | Largest force (eV/Å) |
| --- | --- | --- | --- | --- | --- | --- | --- | --- |
| VASP | r2scan+rvv10 (spin) | 500 | W8O24 | 13.453 | 10 | −637.95511 |  | 0.4422 |
| VASP | r2scan+rvv10 | 600 | W8O24 | 12.776 | 6 | −638.16616 | −0.119 | 0.0266 |
| VASP | r2scan+rvv10 | 600 | W8O24 | 12.776 | 26 | −638.22368 | −0.127 | 0.0668 |
| VASP | r2scan+rvv10 (spin) | 500 | Al4W2O12 | 9.630 | 9 | −254.64002 |  | 0.0987 |
| VASP | r2scan+rvv10 | 600 | Al4W2O12 | 9.557 | 6 | −254.68180 | −0.062 | 0.0104 |
| VASP | r2scan+rvv10 | 600 | Al4W2O12 | 9.557 | 24 | −254.68139 | −0.041 | 0.0110 |
| VASP | r2scan+rvv10 (spin) | 500 | Zn2W2O8 | 10.999 | 15 | −195.58660 |  | 0.2011 |
| VASP | r2scan+rvv10 | 600 | Zn2W2O8 | 10.852 | 14 | −195.61184 | 0.169 | 0.0097 |
| VASP | r2scan+rvv10 | 600 | Zn2W2O8 | 10.852 | 52 | −195.61154 | 0.136 | 0.0105 |
| VASP | r2scan+rvv10 | 600 | S1H2 | 650.000 | 1 | −14.82476 | −0.001 | 0.0001 |
| VASP | r2scan+rvv10 | 600 | S1H2 | 650.000 | 1 | −14.82476 | −0.001 | 0.0002 |
| VASP | r2scan+rvv10 | 600 | O1H2 | 650.000 | 1 | −15.06425 | −0.002 | 0.0013 |
| VASP | r2scan+rvv10 | 600 | O1H2 | 650.000 | 1 | −15.06427 | −0.002 | 0.0012 |
| VASP | r2scan+rvv10 (spin) | 500 | Zn1S1 | 19.557 | 10 | −18.26099 |  | 0.0000 |
| VASP | r2scan+rvv10 | 600 | Zn1S1 | 19.424 | 8 | −18.22791 | 0.002 | 0.0000 |
| VASP | r2scan+rvv10 | 600 | Zn1S1 | 19.424 | 29 | −18.27162 | −0.168 | 0.0000 |
| VASP | r2scan+rvv10 (spin) | 500 | Al4O6 | 8.514 | 13 | −95.09788 |  | 0.0292 |
| VASP | r2scan+rvv10 | 600 | Al4O6 | 8.441 | 10 | −95.10422 | 0.030 | 0.0027 |
| VASP | r2scan+rvv10 | 600 | Al4O6 | 8.441 | 32 | −95.10554 | 0.064 | 0.0028 |
| VASP | r2scan+rvv10 (spin) | 500 | Al4Zn2O8 | 9.410 | 8 | −131.18858 |  | 0.1236 |
| VASP | r2scan+rvv10 | 600 | Al4Zn2O8 | 9.356 | 4 | −131.17657 | 0.178 | 0.0061 |
| VASP | r2scan+rvv10 | 600 | Al4Zn2O8 | 9.356 | 16 | −131.18080 | 0.045 | 0.0044 |
